# Powder patterns and thermal motion: Sr2HSN, polymorph S11

DFT here is VASP in r²SCAN+rVV10.

The nominal charges in Sr2HSN are Sr +2, H +1, S -2 and N -3.

Conventional cell of polymorph S11 at 300 K, from DFT's static cell and the learned potential's expansion by zero-point and thermal motion together
| Space group | a (Å) | b | c | α (°) | β | γ |
| --- | --- | --- | --- | --- | --- | --- |
| P2_1/m | 6.029 | 4.046 | 8.121 | 90.0 | 95.1 | 90.0 |

Its highest X-ray peaks from 2θ = 3.1° to 70°, simulated for a wavelength of 1.5406 Å and lines 0.12° wide, each given by the reflection that adds the most at its top, and how far the learned potential's own cell would shift that
| h k l | d (Å) | 2θ (°) | Peak's height (highest = 100) | Shift in 2θ (°) |
| --- | --- | --- | --- | --- |
| 1 1 0 | 3.355 | 26.54 | 50 | 0.06 |
| 2 0 0 | 3.002 | 29.73 | 52 | 0.06 |
| 0 1 2 | 2.860 | 31.24 | 100 | 0.08 |
| 2 1 −2 | 2.140 | 42.20 | 30 | 0.15 |
| 0 2 0 | 2.023 | 44.76 | 31 | 0.12 |
| 2 1 2 | 2.009 | 45.10 | 32 | 0.05 |

Mean square displacements in S11 at 300 K, in the learned potential (Å²)
| H | N | S | Sr |
| --- | --- | --- | --- |
| 0.0360 | 0.0112 | 0.0091 | 0.0091 |

Limits and warnings
Texture, absorption, anomalous scattering and diffuse scattering are left out.
In S11 57% of the rms force at 100 K isn't harmonic, so its values at that temperature and above are rough.
No separate long-range electric term is added to the phonons, so the splitting of longitudinal from transverse optical modes is missing at Γ and rough near it.
Ordinary hydrogen gives neutrons a large incoherent background, and the deuteride's strengths would differ.
